# A search for the whole electrode reaction for S2: Sr3V5F26

Its self-consistent runs, the preliminary ones and those for corrections included. Energies and band edges depend on the cutoff and k-points, and different programs and functionals share no zero
| Program | Functional | Cutoff (eV) | Cell | Å³/atom | k-points | Energy (eV) | Pressure (GPa) | Largest force (eV/Å) |
| --- | --- | --- | --- | --- | --- | --- | --- | --- |
| VASP | r2scan+rvv10 (spin) | 500 | V2F8 | 12.833 | 16 | −85.36349 |  | 0.4376 |
| VASP | r2scan+rvv10 (spin) | 600 | V2F8 | 11.940 | 10 | −85.44830 | 0.028 | 0.0085 |
| VASP | r2scan+rvv10 | 500 | V2F8 | 11.940 | 16 | −84.23731 |  | 0.2107 |
| VASP | r2scan+rvv10 (spin) | 500 | V2F8 | 11.940 | 16 | −85.43531 |  | 0.0118 |
| VASP | r2scan+rvv10 (spin) | 500 | V2F8 | 11.940 | 16 | −85.44695 |  | 0.0306 |
| VASP | r2scan+rvv10 (spin) | 500 | V4F16 | 11.940 | 8 | −170.87927 |  | 0.0228 |
| VASP | r2scan+rvv10 (spin) | 500 | V2F8 | 11.940 | 16 | −85.42981 |  | 0.0278 |
| VASP | r2scan+rvv10 (spin) | 500 | V4F16 | 11.940 | 8 | −170.90256 |  | 0.0377 |
| VASP | r2scan+rvv10 (spin) | 500 | V4F16 | 11.940 | 10 | −170.87144 |  | 0.0353 |
| VASP | r2scan+rvv10 (spin) | 500 | V2F8 | 11.940 | 16 | −85.43473 |  | 0.0121 |
| VASP | r2scan+rvv10 (spin) | 600 | V4F16 | 11.940 | 30 | −170.92324 | −0.016 | 0.0388 |
| VASP | r2scan+rvv10 (spin) | 500 | Sr1V1F6 | 12.629 | 12 | −81.25914 |  | 0.1935 |
| VASP | r2scan+rvv10 (spin) | 600 | Sr1V1F6 | 12.429 | 12 | −81.28409 | −0.035 | 0.0107 |
| VASP | r2scan+rvv10 (spin) | 600 | Sr1V1F6 | 12.429 | 60 | −81.28407 | 0.029 | 0.0108 |
| VASP | r2scan+rvv10 | 500 | Sr1V1F6 | 12.429 | 17 | −80.59653 |  | 0.1097 |
| VASP | r2scan+rvv10 (spin) | 500 | Sr1V1F6 | 12.429 | 17 | −81.26892 |  | 0.0099 |
| VASP | r2scan+rvv10 (spin) | 500 | Sr2V2F12 | 12.429 | 10 | −162.53605 |  | 0.0127 |
| VASP | r2scan+rvv10 (spin) | 500 | Sr2V2F12 | 12.429 | 24 | −162.54084 |  | 0.0145 |
| VASP | r2scan+rvv10 (spin) | 500 | Sr1V1F6 | 12.429 | 23 | −81.26947 |  | 0.0100 |
| VASP | r2scan+rvv10 (spin) | 600 | Sr1V1F6 | 12.429 | 38 | −81.28400 | 0.035 | 0.0108 |
| VASP | r2scan+rvv10 (spin) | 500 | Li1F1 | 8.176 | 20 | −13.27824 |  | 0.0000 |
| VASP | r2scan+rvv10 | 600 | Li1F1 | 7.865 | 16 | −13.28396 | 0.098 | 0.0000 |
| VASP | r2scan+rvv10 | 600 | Li1F1 | 7.865 | 56 | −13.28395 | −0.220 | 0.0000 |
| VASP | r2scan+rvv10 (spin) | 500 | Sr1F2 | 16.284 | 10 | −38.01568 |  | 0.0000 |
| VASP | r2scan+rvv10 | 600 | Sr1F2 | 15.960 | 8 | −38.01176 | 0.040 | 0.0000 |
| VASP | r2scan+rvv10 | 600 | Sr1F2 | 15.960 | 22 | −38.01251 | 0.042 | 0.0000 |
| VASP | r2scan+rvv10 (spin) | 500 | V1 | 13.264 | 20 | −15.78391 |  | 0.0000 |
| VASP | r2scan+rvv10 (spin) | 600 | V1 | 13.171 | 56 | −15.80144 | 0.164 | 0.0000 |
| VASP | r2scan+rvv10 (spin) | 600 | V1 | 13.171 | 56 | −15.80144 | 0.166 | 0.0000 |
| VASP | r2scan+rvv10 (spin) | 500 | V1 | 13.171 | 120 | −15.79178 |  | 0.0000 |
| VASP | r2scan+rvv10 | 500 | V1 | 13.171 | 120 | −15.79178 |  | 0.0000 |
| VASP | r2scan+rvv10 (spin) | 500 | V2 | 13.171 | 70 | −31.56996 |  | 0.0000 |
| VASP | r2scan+rvv10 | 500 | V1 | 13.171 | 125 | −15.78617 |  | 0.0000 |
| VASP | r2scan+rvv10 (spin) | 500 | V2 | 13.171 | 333 | −31.57488 |  | 0.0000 |
| VASP | r2scan+rvv10 | 500 | V1 | 13.171 | 145 | −15.78752 |  | 0.0000 |
| VASP | r2scan+rvv10 | 600 | V1 | 13.171 | 286 | −15.80211 | −0.008 | 0.0000 |
